# A pull to the peak of the stress for F1-1: USb3Ir2

Its self-consistent runs, the preliminary ones and those for corrections included. Energies and band edges depend on the program, functional, cutoff and k-points
| Program | Functional | Cutoff (eV) | Cell | Å³/atom | k-points | Energy (eV) | Pressure (GPa) | Largest force (eV/Å) |
| --- | --- | --- | --- | --- | --- | --- | --- | --- |
| Our DFT code | r2scan+rvv10 (spin) | 500 | U4Ir8Sb12 | 21.881 | 10 | −229927.97178 | −0.532 | 0.1389 |
| Our DFT code | r2scan+rvv10 (spin) | 500 | U4Ir8Sb12 | 21.816 | 27 | −229927.97987 | −0.002 | 0.0006 |
| Our DFT code | r2scan+rvv10 (spin) | 500 | U4Ir8Sb12 | 21.816 | 64 | −229927.97418 | −0.012 | 0.0068 |
| Our DFT code | r2scan+rvv10 (spin) | 500 | U4Ir8Sb12 | 21.911 | 76 | −229927.95019 | −0.595 | 0.0006 |
| Our DFT code | r2scan+rvv10 (spin) | 500 | U4Ir8Sb12 | 22.130 | 76 | −229927.91154 | −1.876 | 0.0010 |
| Our DFT code | r2scan+rvv10 (spin) | 500 | U4Ir8Sb12 | 22.130 | 76 | −229927.91166 | −1.827 | 0.0022 |
| Our DFT code | r2scan+rvv10 (spin) | 500 | U4Ir8Sb12 | 21.910 | 76 | −229927.93025 | −0.598 | 0.0018 |
| Our DFT code | r2scan+rvv10 (spin) | 500 | U4Ir8Sb12 | 21.910 | 76 | −229927.93274 | −0.578 | 0.0018 |
| Our DFT code | r2scan+rvv10 (spin) | 500 | U4Ir8Sb12 | 21.910 | 76 | −229927.92842 | −0.570 | 0.0012 |
| Our DFT code | r2scan+rvv10 (spin) | 500 | U4Ir8Sb12 | 21.896 | 76 | −229927.95084 | −0.508 | 0.0009 |
| Our DFT code | r2scan+rvv10 (spin) | 500 | U4Ir8Sb12 | 22.121 | 76 | −229927.58301 | −1.781 | 0.0010 |
| Our DFT code | r2scan+rvv10 (spin) | 500 | U4Ir8Sb12 | 22.160 | 76 | −229927.58378 | −2.003 | 0.0010 |
| Our DFT code | r2scan+rvv10 (spin) | 500 | U4Ir8Sb12 | 22.482 | 76 | −229926.51386 | −3.392 | 0.0065 |
| Our DFT code | r2scan+rvv10 (spin) | 500 | U4Ir8Sb12 | 22.514 | 76 | −229926.51476 | −3.557 | 0.0041 |
| Our DFT code | r2scan+rvv10 (spin) | 500 | U4Ir8Sb12 | 22.837 | 76 | −229925.02679 | −4.036 | 0.0097 |
| Our DFT code | r2scan+rvv10 (spin) | 500 | U4Ir8Sb12 | 22.917 | 76 | −229925.03125 | −4.385 | 0.0087 |
| Our DFT code | r2scan+rvv10 (spin) | 500 | U4Ir8Sb12 | 23.293 | 76 | −229923.32897 | −4.832 | 0.0068 |
| Our DFT code | r2scan+rvv10 (spin) | 500 | U4Ir8Sb12 | 23.281 | 76 | −229923.33058 | −4.759 | 0.0043 |
| Our DFT code | r2scan+rvv10 (spin) | 500 | U4Ir8Sb12 | 23.619 | 76 | −229923.60154 | −3.333 | 0.0079 |
| Our DFT code | r2scan+rvv10 (spin) | 500 | U4Ir8Sb12 | 23.094 | 76 | −229924.15847 | −1.118 | 0.0045 |
| Our DFT code | r2scan+rvv10 (spin) | 500 | U4Ir8Sb12 | 22.799 | 76 | −229924.20759 | 0.456 | 0.0062 |
| Our DFT code | r2scan+rvv10 (spin) | 500 | U4Ir8Sb12 | 22.884 | 76 | −229924.21268 | 0.042 | 0.0087 |
| Our DFT code | r2scan+rvv10 (spin) | 500 | U4Ir8Sb12 | 22.905 | 76 | −229924.21338 | −0.050 | 0.0061 |
| Our DFT code | r2scan+rvv10 (spin) | 500 | U4Ir8Sb12 | 22.908 | 76 | −229924.21342 | −0.059 | 0.0102 |
| Our DFT code | r2scan+rvv10 (spin) | 500 | U4Ir8Sb12 | 22.906 | 76 | −229924.21343 | −0.050 | 0.0074 |
| Our DFT code | r2scan+rvv10 (spin) | 500 | U4Ir8Sb12 | 23.103 | 76 | −229924.19217 | −4.667 | 0.0096 |
| Our DFT code | r2scan+rvv10 (spin) | 500 | U4Ir8Sb12 | 23.454 | 76 | −229923.41810 |  | 0.0902 |
| Our DFT code | r2scan+rvv10 (spin) | 500 | U4Ir8Sb12 | 23.454 | 76 | −229923.59456 | −2.757 | 0.0060 |
| Our DFT code | r2scan+rvv10 (spin) | 500 | U4Ir8Sb12 | 22.954 | 76 | −229924.11965 | −0.434 | 0.0102 |
| Our DFT code | r2scan+rvv10 (spin) | 500 | U4Ir8Sb12 | 22.692 | 76 | −229924.16556 | 1.048 | 0.0022 |
| Our DFT code | r2scan+rvv10 (spin) | 500 | U4Ir8Sb12 | 22.771 | 76 | −229924.17057 | 0.628 | 0.0108 |
| Our DFT code | r2scan+rvv10 (spin) | 500 | U4Ir8Sb12 | 22.787 | 76 | −229924.17158 | 0.591 | 0.0046 |
| Our DFT code | r2scan+rvv10 (spin) | 500 | U4Ir8Sb12 | 22.815 | 76 | −229924.17138 | 0.470 | 0.0079 |
| Our DFT code | r2scan+rvv10 (spin) | 500 | U4Ir8Sb12 | 22.799 | 76 | −229924.17179 | 0.548 | 0.0038 |
| Our DFT code | r2scan+rvv10 (spin) | 500 | U4Ir8Sb12 | 22.802 | 76 | −229924.17178 | 0.533 | 0.0036 |
| Our DFT code | r2scan+rvv10 (spin) | 500 | U4Ir8Sb12 | 23.368 | 76 | −229923.21532 |  | 0.2407 |
| Our DFT code | r2scan+rvv10 (spin) | 500 | U4Ir8Sb12 | 23.368 | 76 | −229923.39819 | −2.642 | 0.0051 |
| Our DFT code | r2scan+rvv10 (spin) | 500 | U4Ir8Sb12 | 23.123 | 76 | −229923.71698 | −1.485 | 0.0090 |
| Our DFT code | r2scan+rvv10 (spin) | 500 | U4Ir8Sb12 | 23.062 | 76 | −229923.86678 | −1.194 | 0.0106 |
| Our DFT code | r2scan+rvv10 (spin) | 500 | U4Ir8Sb12 | 23.133 | 76 | −229923.88902 | −1.547 | 0.0043 |
| Our DFT code | r2scan+rvv10 (spin) | 500 | U4Ir8Sb12 | 23.172 | 76 | −229923.89268 | −1.735 | 0.0076 |
| Our DFT code | r2scan+rvv10 (spin) | 500 | U4Ir8Sb12 | 23.171 | 76 | −229923.89248 | −1.726 | 0.0030 |
